# The linear electro-optic effect: K4TlSb6AuO18, polymorph F1

The nominal charges in K4TlSb6AuO18 are K +1, Tl +1, Sb +5, Au +1 and O -2.

## Ordering F1-14 (P1)

It stands for 64% of the polymorph at 300 K. Its modes are its own, so what follows isn't averaged with other orderings.

The modes are from r²SCAN+rVV10, and the response to a field from r²SCAN, in our DFT code.

A field changes the inverse of ε∞ by r times the field, which is the linear electro-optic effect. In a field too fast for the crystal to change its shape, r has two parts. The electrons' is −4d/n⁴ along a principal axis, from the second-harmonic tensor d that was calculated with the piezoelectricity. In pm/V, with the light's pairs xx, yy, zz, yz, xz and xy as rows and the field along x, y and z as columns, it is:

```
-0.370   0.011   0.088
-0.028  -0.564  -0.072
-0.159  -0.048  -0.024
 0.012  -0.080  -0.043
 0.101   0.012  -0.139
 0.012  -0.025   0.011
```

The ions' part comes from modes that both carry a dipole p and have a Raman tensor R. A field E moves the mode by p·E/ω², which changes ε∞ by 4πR/V times that. The dipoles and tensors are those calculated for the infrared and Raman spectra. Each mode gives the following to r₁₂, the largest entry of the whole, and to its own largest entry, in pm/V:

| cm⁻¹ | Symmetry | Size of p (e/√amu) | Size of R (Å²/√amu) | To r₁₂ | Its largest |
| --- | --- | --- | --- | --- | --- |
| 36.6 | A | 0.1046 | 0.376 | -0.3969 | 0.3969 |
| 38.5 | A | 0.0377 | 0.193 | -0.0437 | 0.0941 |
| 41.8 | A | 0.0384 | 0.233 | -0.0946 | 0.0946 |
| 45.2 | A | 0.1154 | 0.288 | -0.0310 | 0.3004 |
| 52.6 | A | 0.1451 | 0.404 | -0.3862 | 0.3862 |
| 56.2 | A | 0.0446 | 0.258 | -0.0015 | 0.0830 |
| 62.9 | A | 0.0541 | 0.160 | -0.0090 | 0.0259 |
| 65.5 | A | 0.0941 | 0.221 | 0.0102 | 0.0614 |
| 67.7 | A | 0.0653 | 0.556 | -0.0410 | 0.1634 |
| 71.3 | A | 0.0405 | 0.458 | -0.0066 | 0.0693 |
| 73.7 | A | 0.1894 | 0.216 | 0.0211 | 0.1180 |
| 78.7 | A | 0.1222 | 0.355 | -0.0425 | 0.1154 |
| 81.3 | A | 0.0990 | 0.465 | -0.0915 | 0.1321 |
| 83.1 | A | 0.0363 | 0.139 | -0.0011 | 0.0126 |
| 86.4 | A | 0.0949 | 0.259 | -0.0014 | 0.0568 |
| 89.6 | A | 0.0629 | 0.448 | -0.0249 | 0.0597 |
| 92.0 | A | 0.1374 | 0.194 | 0.0094 | 0.0380 |
| 94.8 | A | 0.0564 | 0.086 | 0.0000 | 0.0074 |
| 98.1 | A | 0.0442 | 0.194 | -0.0016 | 0.0213 |
| 103.3 | A | 0.0638 | 0.212 | 0.0013 | 0.0217 |
| 107.9 | A | 0.0756 | 0.417 | 0.0520 | 0.0520 |
| 110.0 | A | 0.1652 | 0.249 | -0.0058 | 0.0658 |
| 110.2 | A | 0.1140 | 0.160 | -0.0066 | 0.0150 |
| 111.2 | A | 0.0676 | 0.130 | -0.0064 | 0.0109 |
| 112.3 | A | 0.0940 | 0.167 | -0.0073 | 0.0297 |
| 113.7 | A | 0.0607 | 0.130 | -0.0059 | 0.0070 |
| 114.7 | A | 0.0593 | 0.155 | 0.0020 | 0.0168 |
| 115.5 | A | 0.0433 | 0.313 | 0.0000 | 0.0334 |
| 123.6 | A | 0.1384 | 0.612 | 0.0033 | 0.1695 |
| 124.5 | A | 0.0657 | 0.119 | -0.0024 | 0.0086 |
| 126.6 | A | 0.1781 | 0.128 | 0.0080 | 0.0259 |
| 128.3 | A | 0.1508 | 0.184 | -0.0175 | 0.0283 |
| 129.3 | A | 0.0909 | 0.211 | -0.0051 | 0.0220 |
| 131.3 | A | 0.1825 | 0.253 | -0.0243 | 0.0831 |
| 132.8 | A | 0.2869 | 0.077 | 0.0036 | 0.0294 |
| 134.4 | A | 0.3398 | 0.142 | -0.0004 | 0.0875 |
| 138.7 | A | 0.1813 | 0.376 | 0.0080 | 0.0898 |
| 142.6 | A | 0.1097 | 0.568 | 0.0162 | 0.0648 |
| 150.4 | A | 0.1307 | 0.347 | 0.0030 | 0.0206 |
| 153.5 | A | 0.2825 | 0.271 | -0.0004 | 0.0573 |
| 155.5 | A | 0.0530 | 0.168 | -0.0030 | 0.0071 |
| 159.0 | A | 0.1769 | 0.091 | -0.0012 | 0.0088 |
| 160.4 | A | 0.1935 | 0.200 | -0.0028 | 0.0298 |
| 160.9 | A | 0.1885 | 0.212 | 0.0007 | 0.0248 |
| 162.8 | A | 0.1098 | 0.310 | -0.0001 | 0.0335 |
| 164.4 | A | 0.0536 | 0.189 | 0.0001 | 0.0072 |
| 165.1 | A | 0.1594 | 0.288 | 0.0017 | 0.0272 |
| 167.0 | A | 0.1823 | 0.210 | 0.0014 | 0.0266 |
| 169.1 | A | 0.0982 | 0.140 | 0.0002 | 0.0075 |
| 170.1 | A | 0.0488 | 0.191 | -0.0036 | 0.0042 |
| 172.6 | A | 0.0548 | 0.266 | -0.0001 | 0.0073 |
| 178.6 | A | 0.6822 | 0.291 | 0.0018 | 0.1412 |
| 188.4 | A | 0.2051 | 0.306 | 0.0005 | 0.0372 |
| 192.5 | A | 0.0459 | 0.466 | -0.0045 | 0.0073 |
| 194.6 | A | 0.0376 | 0.347 | 0.0000 | 0.0050 |
| 196.3 | A | 0.0611 | 0.334 | 0.0013 | 0.0082 |
| 198.9 | A | 0.0807 | 0.426 | -0.0005 | 0.0144 |
| 200.0 | A | 0.0363 | 0.316 | -0.0001 | 0.0035 |
| 201.7 | A | 0.0120 | 0.396 | 0.0010 | 0.0016 |
| 203.6 | A | 0.0561 | 0.706 | 0.0072 | 0.0158 |
| 204.2 | A | 0.0184 | 0.260 | 0.0009 | 0.0015 |
| 207.7 | A | 0.1021 | 0.734 | -0.0006 | 0.0303 |
| 209.4 | A | 0.0966 | 0.670 | -0.0003 | 0.0179 |
| 211.2 | A | 0.0353 | 0.549 | -0.0057 | 0.0057 |
| 214.6 | A | 0.1230 | 0.688 | 0.0072 | 0.0302 |
| 215.3 | A | 0.0983 | 0.282 | -0.0026 | 0.0100 |
| 220.9 | A | 0.0392 | 0.889 | -0.0002 | 0.0089 |
| 224.9 | A | 0.1110 | 0.464 | -0.0022 | 0.0127 |
| 226.0 | A | 0.0535 | 0.333 | -0.0028 | 0.0079 |
| 231.6 | A | 0.0686 | 0.585 | 0.0040 | 0.0089 |
| 233.4 | A | 0.0348 | 0.641 | 0.0059 | 0.0059 |
| 239.8 | A | 0.0400 | 0.963 | 0.0068 | 0.0108 |
| 242.7 | A | 0.0800 | 0.935 | -0.0068 | 0.0236 |
| 244.2 | A | 0.0890 | 1.144 | -0.0336 | 0.0336 |
| 247.5 | A | 0.1719 | 0.501 | -0.0258 | 0.0340 |
| 252.0 | A | 0.0739 | 1.089 | -0.0275 | 0.0275 |
| 257.2 | A | 0.1945 | 1.011 | 0.0273 | 0.0483 |
| 259.2 | A | 0.2884 | 0.292 | -0.0014 | 0.0274 |
| 263.4 | A | 0.2156 | 0.638 | 0.0027 | 0.0406 |
| 266.0 | A | 0.0360 | 1.144 | -0.0078 | 0.0131 |
| 271.0 | A | 0.1831 | 0.165 | -0.0002 | 0.0057 |
| 272.9 | A | 0.1088 | 0.353 | -0.0037 | 0.0074 |
| 274.4 | A | 0.2294 | 0.197 | -0.0040 | 0.0082 |
| 282.7 | A | 0.1608 | 0.332 | 0.0121 | 0.0146 |
| 286.2 | A | 0.1035 | 0.485 | -0.0108 | 0.0108 |
| 295.6 | A | 0.4007 | 0.589 | 0.0005 | 0.0473 |
| 297.9 | A | 0.4111 | 0.403 | 0.0000 | 0.0345 |
| 299.1 | A | 0.9815 | 0.296 | 0.0159 | 0.0422 |
| 299.8 | A | 0.7140 | 0.582 | 0.0373 | 0.0658 |
| 304.7 | A | 0.0361 | 0.249 | -0.0001 | 0.0018 |
| 306.1 | A | 0.2666 | 0.302 | -0.0004 | 0.0189 |
| 307.4 | A | 0.1520 | 0.408 | 0.0066 | 0.0115 |
| 308.7 | A | 0.1002 | 0.402 | 0.0001 | 0.0069 |
| 309.1 | A | 0.3277 | 0.458 | 0.0012 | 0.0297 |
| 309.8 | A | 0.4432 | 0.194 | 0.0023 | 0.0145 |
| 313.3 | A | 0.5632 | 0.349 | 0.0001 | 0.0354 |
| 314.0 | A | 0.3731 | 0.566 | 0.0154 | 0.0355 |
| 316.1 | A | 1.0654 | 0.489 | -0.0960 | 0.0960 |
| 318.4 | A | 0.5140 | 0.541 | 0.0383 | 0.0519 |
| 320.8 | A | 0.7406 | 0.426 | -0.0383 | 0.0476 |
| 323.9 | A | 1.2122 | 0.397 | -0.0021 | 0.0924 |
| 367.0 | A | 0.0921 | 0.505 | -0.0030 | 0.0049 |
| 372.1 | A | 0.0769 | 0.392 | -0.0042 | 0.0042 |
| 376.4 | A | 0.2775 | 0.368 | 0.0095 | 0.0097 |
| 383.4 | A | 0.2003 | 0.591 | 0.0096 | 0.0136 |
| 463.3 | A | 0.5860 | 0.448 | 0.0017 | 0.0259 |
| 465.0 | A | 0.5637 | 0.352 | 0.0033 | 0.0156 |
| 469.0 | A | 0.2161 | 0.268 | -0.0001 | 0.0037 |
| 471.3 | A | 0.2058 | 0.203 | 0.0003 | 0.0029 |
| 480.1 | A | 0.4182 | 0.571 | 0.0128 | 0.0133 |
| 482.7 | A | 0.4538 | 0.435 | 0.0119 | 0.0171 |
| 487.4 | A | 0.2924 | 0.507 | -0.0035 | 0.0123 |
| 489.5 | A | 0.3883 | 0.678 | 0.0138 | 0.0165 |
| 503.1 | A | 1.1756 | 0.376 | 0.0120 | 0.0248 |
| 504.2 | A | 1.7664 | 0.612 | 0.0253 | 0.0541 |
| 506.4 | A | 1.5499 | 0.682 | 0.0153 | 0.0420 |
| 508.6 | A | 0.6165 | 0.734 | -0.0150 | 0.0348 |
| 520.1 | A | 0.3445 | 0.981 | -0.0050 | 0.0172 |
| 522.9 | A | 0.3330 | 0.637 | -0.0013 | 0.0157 |
| 524.2 | A | 0.2577 | 0.367 | -0.0024 | 0.0061 |
| 525.3 | A | 0.4517 | 0.940 | 0.0133 | 0.0211 |
| 529.5 | A | 0.3583 | 0.676 | -0.0049 | 0.0115 |
| 533.2 | A | 0.2256 | 0.479 | 0.0007 | 0.0051 |
| 535.4 | A | 0.7416 | 0.966 | -0.0158 | 0.0371 |
| 536.3 | A | 0.6278 | 1.191 | 0.0026 | 0.0358 |
| 538.9 | A | 0.9806 | 0.299 | 0.0087 | 0.0151 |
| 539.3 | A | 0.5216 | 0.588 | 0.0238 | 0.0238 |
| 542.2 | A | 0.6707 | 1.465 | 0.0225 | 0.0502 |
| 543.6 | A | 0.0819 | 0.364 | 0.0002 | 0.0022 |
| 544.9 | A | 0.5367 | 0.574 | 0.0054 | 0.0092 |
| 546.0 | A | 1.0316 | 1.272 | 0.0064 | 0.1059 |
| 550.1 | A | 0.8821 | 0.515 | 0.0064 | 0.0378 |
| 550.8 | A | 0.9220 | 2.267 | -0.0868 | 0.1186 |
| 552.6 | A | 0.7227 | 0.727 | 0.0117 | 0.0272 |
| 556.0 | A | 0.6748 | 1.262 | -0.0106 | 0.0550 |
| 560.4 | A | 0.5319 | 0.510 | 0.0014 | 0.0165 |
| 563.4 | A | 0.9205 | 1.061 | -0.0326 | 0.0641 |
| 565.4 | A | 0.7525 | 0.486 | 0.0039 | 0.0164 |
| 569.6 | A | 0.9428 | 0.349 | -0.0010 | 0.0139 |
| 571.8 | A | 0.5409 | 0.653 | -0.0030 | 0.0246 |
| 572.2 | A | 0.3473 | 0.620 | 0.0000 | 0.0145 |
| 577.1 | A | 0.4853 | 1.092 | 0.0041 | 0.0357 |
| 578.9 | A | 0.7470 | 1.323 | 0.0204 | 0.0408 |
| 582.1 | A | 0.1579 | 2.352 | -0.0012 | 0.0214 |
| 584.0 | A | 0.6524 | 0.415 | -0.0006 | 0.0160 |
| 592.3 | A | 1.8079 | 0.622 | 0.0003 | 0.0626 |
| 602.2 | A | 0.1778 | 0.575 | 0.0047 | 0.0053 |
| 607.6 | A | 0.4660 | 0.962 | 0.0032 | 0.0176 |
| 638.2 | A | 0.1258 | 1.138 | -0.0011 | 0.0042 |
| 641.4 | A | 0.1954 | 2.657 | 0.0027 | 0.0160 |
| 644.6 | A | 0.0700 | 1.591 | 0.0023 | 0.0046 |
| 645.4 | A | 0.0502 | 5.122 | -0.0038 | 0.0108 |
| 646.7 | A | 0.1270 | 1.341 | -0.0037 | 0.0058 |
| 648.3 | A | 0.1325 | 4.554 | -0.0167 | 0.0196 |
| 649.4 | A | 0.1580 | 1.538 | 0.0016 | 0.0128 |
| 651.2 | A | 0.0917 | 1.421 | 0.0065 | 0.0065 |
| 652.4 | A | 0.1716 | 1.402 | -0.0031 | 0.0121 |
| 653.4 | A | 0.1138 | 1.581 | -0.0014 | 0.0058 |
| 656.4 | A | 0.0489 | 1.292 | 0.0001 | 0.0023 |
| 658.1 | A | 0.0857 | 3.483 | -0.0119 | 0.0119 |
| 659.0 | A | 0.0791 | 1.798 | 0.0025 | 0.0053 |
| 660.1 | A | 0.1737 | 2.272 | -0.0063 | 0.0168 |
| 661.0 | A | 0.1622 | 3.781 | 0.0084 | 0.0243 |
| 662.3 | A | 0.2314 | 1.088 | -0.0054 | 0.0092 |
| 664.0 | A | 0.0365 | 3.056 | 0.0039 | 0.0044 |
| 664.9 | A | 0.0721 | 2.370 | -0.0002 | 0.0055 |
| 665.5 | A | 0.0656 | 0.951 | -0.0001 | 0.0015 |
| 666.8 | A | 0.1491 | 3.059 | 0.0069 | 0.0179 |
| 668.0 | A | 0.1226 | 1.348 | -0.0043 | 0.0053 |
| 670.8 | A | 0.1414 | 1.759 | 0.0000 | 0.0105 |
| 671.0 | A | 0.2084 | 2.604 | -0.0032 | 0.0212 |
| 673.8 | A | 0.1036 | 4.172 | 0.0140 | 0.0158 |
| 677.4 | A | 0.0390 | 3.179 | 0.0029 | 0.0043 |
| 692.5 | A | 0.1064 | 1.925 | -0.0054 | 0.0068 |
| 700.7 | A | 0.1166 | 1.019 | 0.0000 | 0.0027 |
| 708.3 | A | 0.4758 | 1.339 | -0.0004 | 0.0277 |
| 711.4 | A | 0.1634 | 3.830 | -0.0102 | 0.0207 |

Together with the electrons' part, the tensor at zero strain is:

```
-0.564  -1.157  -0.327
 0.000  -0.829   0.089
-0.100  -0.147  -0.259
-0.148   0.317   0.434
-0.199  -0.101  -0.087
-0.254  -0.350  -0.135
```

So r₁₂ is 0.011 from the electrons plus -1.167 from the ions, or -1.157 pm/V. The bound on d gives an error of 0.046, an error of 0.601 Å² in each atom's Raman slopes 0.220, the tests of the frequencies 0.001 and the error of ε∞ 0.020, which is 0.226 in quadrature. A slow field also strains the crystal, which adds a part that isn't included. The light's frequency is taken as zero.

The error bars are numerical, and rounded up. They leave out the functional's own error, which is usually the larger, and all effects of temperature.

## Ordering F1-3 (P1)

It stands for 26% of the polymorph at 300 K. Its modes are its own, so what follows isn't averaged with other orderings.

The modes are from r²SCAN+rVV10, and the response to a field from r²SCAN, in our DFT code.

A field changes the inverse of ε∞ by r times the field, which is the linear electro-optic effect. In a field too fast for the crystal to change its shape, r has two parts. The electrons' is −4d/n⁴ along a principal axis, from the second-harmonic tensor d that was calculated with the piezoelectricity. In pm/V, with the light's pairs xx, yy, zz, yz, xz and xy as rows and the field along x, y and z as columns, it is:

```
 0.207   0.100  -0.024
 0.044  -0.177  -0.006
 0.089   0.037  -0.106
 0.012  -0.007   0.033
-0.028   0.011   0.079
 0.100   0.044   0.011
```

The ions' part comes from modes that both carry a dipole p and have a Raman tensor R. A field E moves the mode by p·E/ω², which changes ε∞ by 4πR/V times that. The dipoles and tensors are those calculated for the infrared and Raman spectra. Each mode gives the following to r₁₂, the largest entry of the whole, and to its own largest entry, in pm/V:

| cm⁻¹ | Symmetry | Size of p (e/√amu) | Size of R (Å²/√amu) | To r₁₂ | Its largest |
| --- | --- | --- | --- | --- | --- |
| 35.4 | A | 0.0106 | 0.464 | -0.0092 | 0.0497 |
| 40.8 | A | 0.0374 | 0.212 | 0.0191 | 0.0749 |
| 45.4 | A | 0.1865 | 0.396 | -0.7616 | 0.7616 |
| 48.8 | A | 0.0474 | 0.276 | -0.0379 | 0.0669 |
| 51.1 | A | 0.1532 | 0.550 | -0.0009 | 0.5846 |
| 56.9 | A | 0.0273 | 0.373 | -0.0278 | 0.0432 |
| 60.3 | A | 0.0187 | 0.441 | -0.0020 | 0.0501 |
| 65.8 | A | 0.0356 | 0.226 | -0.0182 | 0.0216 |
| 66.5 | A | 0.1466 | 0.268 | 0.0155 | 0.1262 |
| 68.2 | A | 0.1446 | 0.434 | 0.0028 | 0.2438 |
| 71.4 | A | 0.0503 | 0.470 | 0.0575 | 0.0771 |
| 72.6 | A | 0.0642 | 0.979 | -0.0058 | 0.1765 |
| 81.4 | A | 0.1081 | 0.267 | -0.0570 | 0.0681 |
| 84.3 | A | 0.0896 | 0.214 | -0.0524 | 0.0524 |
| 85.0 | A | 0.1346 | 0.193 | -0.0282 | 0.0453 |
| 87.1 | A | 0.0883 | 0.499 | -0.0403 | 0.1102 |
| 91.2 | A | 0.0939 | 0.261 | 0.0330 | 0.0632 |
| 94.0 | A | 0.1015 | 0.205 | 0.0176 | 0.0341 |
| 95.2 | A | 0.0443 | 0.124 | -0.0001 | 0.0105 |
| 99.0 | A | 0.1556 | 0.226 | 0.0005 | 0.0855 |
| 101.6 | A | 0.0566 | 0.179 | 0.0128 | 0.0129 |
| 108.8 | A | 0.0477 | 0.276 | -0.0111 | 0.0200 |
| 111.0 | A | 0.0204 | 0.107 | -0.0006 | 0.0033 |
| 111.6 | A | 0.0747 | 0.162 | -0.0138 | 0.0172 |
| 111.9 | A | 0.0523 | 0.115 | 0.0003 | 0.0064 |
| 113.6 | A | 0.0197 | 0.115 | -0.0001 | 0.0036 |
| 114.2 | A | 0.1012 | 0.239 | 0.0091 | 0.0357 |
| 117.2 | A | 0.1565 | 0.251 | -0.0014 | 0.0580 |
| 120.8 | A | 0.0315 | 0.659 | 0.0007 | 0.0312 |
| 125.0 | A | 0.0573 | 0.235 | -0.0002 | 0.0293 |
| 127.5 | A | 0.1120 | 0.118 | 0.0060 | 0.0121 |
| 128.8 | A | 0.1547 | 0.268 | -0.0036 | 0.0768 |
| 128.9 | A | 0.1488 | 0.184 | -0.0237 | 0.0243 |
| 132.1 | A | 0.3113 | 0.099 | 0.0058 | 0.0563 |
| 133.2 | A | 0.2755 | 0.188 | -0.0103 | 0.0614 |
| 134.1 | A | 0.1465 | 0.211 | 0.0054 | 0.0274 |
| 139.2 | A | 0.2453 | 0.517 | -0.0002 | 0.2129 |
| 142.0 | A | 0.0614 | 0.503 | 0.0046 | 0.0398 |
| 150.7 | A | 0.0915 | 0.459 | 0.0014 | 0.0267 |
| 155.0 | A | 0.1526 | 0.156 | 0.0000 | 0.0175 |
| 158.1 | A | 0.1015 | 0.096 | 0.0002 | 0.0087 |
| 160.6 | A | 0.0381 | 0.230 | 0.0014 | 0.0072 |
| 161.6 | A | 0.0405 | 0.257 | -0.0017 | 0.0073 |
| 162.7 | A | 0.1227 | 0.236 | -0.0007 | 0.0280 |
| 163.3 | A | 0.0539 | 0.241 | -0.0001 | 0.0093 |
| 164.3 | A | 0.0784 | 0.190 | 0.0001 | 0.0097 |
| 167.2 | A | 0.0422 | 0.305 | -0.0008 | 0.0062 |
| 168.9 | A | 0.0551 | 0.291 | -0.0064 | 0.0074 |
| 169.6 | A | 0.0433 | 0.130 | 0.0003 | 0.0027 |
| 171.2 | A | 0.2619 | 0.237 | 0.0005 | 0.0321 |
| 177.4 | A | 0.7563 | 0.219 | -0.0002 | 0.1100 |
| 183.1 | A | 0.1806 | 0.303 | -0.0020 | 0.0272 |
| 191.0 | A | 0.1073 | 0.267 | -0.0022 | 0.0102 |
| 194.0 | A | 0.0668 | 0.316 | 0.0058 | 0.0119 |
| 196.6 | A | 0.1148 | 0.321 | 0.0016 | 0.0140 |
| 197.3 | A | 0.0516 | 0.440 | -0.0006 | 0.0091 |
| 198.6 | A | 0.0521 | 0.248 | -0.0006 | 0.0052 |
| 200.0 | A | 0.0545 | 0.444 | -0.0008 | 0.0085 |
| 201.5 | A | 0.0338 | 0.309 | -0.0023 | 0.0048 |
| 203.7 | A | 0.0101 | 0.841 | 0.0004 | 0.0029 |
| 205.9 | A | 0.0351 | 0.662 | 0.0000 | 0.0063 |
| 209.9 | A | 0.0128 | 0.717 | 0.0002 | 0.0034 |
| 210.7 | A | 0.1175 | 0.655 | 0.0003 | 0.0291 |
| 211.3 | A | 0.0334 | 0.809 | 0.0047 | 0.0078 |
| 215.6 | A | 0.1247 | 0.489 | 0.0051 | 0.0243 |
| 217.2 | A | 0.1308 | 0.213 | 0.0015 | 0.0099 |
| 222.1 | A | 0.0683 | 0.912 | 0.0015 | 0.0190 |
| 225.3 | A | 0.0287 | 0.643 | 0.0003 | 0.0053 |
| 227.0 | A | 0.1166 | 0.388 | -0.0061 | 0.0109 |
| 234.0 | A | 0.0470 | 0.940 | 0.0002 | 0.0159 |
| 236.4 | A | 0.0845 | 0.553 | 0.0034 | 0.0112 |
| 242.2 | A | 0.0941 | 0.443 | -0.0059 | 0.0078 |
| 243.8 | A | 0.0730 | 0.735 | -0.0094 | 0.0159 |
| 247.4 | A | 0.1383 | 1.486 | -0.0723 | 0.0723 |
| 249.6 | A | 0.1349 | 1.000 | 0.0281 | 0.0431 |
| 252.2 | A | 0.0957 | 1.034 | -0.0258 | 0.0267 |
| 258.9 | A | 0.2004 | 1.282 | 0.0441 | 0.0759 |
| 260.7 | A | 0.3076 | 0.505 | -0.0041 | 0.0466 |
| 263.7 | A | 0.2022 | 0.363 | 0.0003 | 0.0299 |
| 266.6 | A | 0.0321 | 1.249 | 0.0067 | 0.0094 |
| 271.7 | A | 0.1759 | 0.188 | 0.0005 | 0.0078 |
| 274.3 | A | 0.1671 | 0.386 | -0.0105 | 0.0117 |
| 275.2 | A | 0.1882 | 0.360 | 0.0000 | 0.0227 |
| 281.6 | A | 0.1000 | 0.335 | 0.0066 | 0.0073 |
| 287.6 | A | 0.2235 | 0.504 | -0.0223 | 0.0223 |
| 297.1 | A | 0.4441 | 0.639 | 0.0028 | 0.0455 |
| 298.6 | A | 0.3228 | 0.542 | 0.0017 | 0.0353 |
| 300.3 | A | 0.9244 | 0.446 | 0.0388 | 0.0540 |
| 300.5 | A | 0.7219 | 0.467 | 0.0330 | 0.0598 |
| 304.5 | A | 0.0348 | 0.317 | 0.0000 | 0.0021 |
| 306.3 | A | 0.1165 | 0.348 | 0.0030 | 0.0090 |
| 307.4 | A | 0.0712 | 0.607 | -0.0055 | 0.0065 |
| 308.9 | A | 0.4853 | 0.392 | 0.0100 | 0.0334 |
| 309.6 | A | 0.2390 | 0.640 | 0.0012 | 0.0314 |
| 311.0 | A | 0.2873 | 0.246 | -0.0075 | 0.0120 |
| 313.6 | A | 0.7624 | 0.545 | 0.0103 | 0.0949 |
| 314.9 | A | 0.2217 | 0.397 | -0.0003 | 0.0161 |
| 317.2 | A | 0.7066 | 0.681 | -0.0796 | 0.0874 |
| 318.8 | A | 0.9894 | 0.520 | 0.0267 | 0.0829 |
| 323.3 | A | 0.7186 | 0.473 | -0.0266 | 0.0563 |
| 324.8 | A | 1.1479 | 0.261 | -0.0103 | 0.0395 |
| 368.7 | A | 0.0954 | 0.574 | 0.0000 | 0.0077 |
| 372.3 | A | 0.1112 | 0.338 | -0.0048 | 0.0048 |
| 377.2 | A | 0.2647 | 0.494 | 0.0125 | 0.0144 |
| 384.0 | A | 0.2322 | 0.395 | 0.0063 | 0.0093 |
| 463.4 | A | 0.5575 | 0.472 | -0.0005 | 0.0208 |
| 466.5 | A | 0.5255 | 0.296 | 0.0001 | 0.0160 |
| 470.2 | A | 0.2696 | 0.293 | -0.0003 | 0.0077 |
| 472.7 | A | 0.2442 | 0.417 | 0.0007 | 0.0053 |
| 479.6 | A | 0.5052 | 0.659 | 0.0086 | 0.0286 |
| 483.8 | A | 0.3692 | 0.430 | 0.0020 | 0.0157 |
| 487.9 | A | 0.4550 | 0.740 | 0.0130 | 0.0229 |
| 489.4 | A | 0.1397 | 0.428 | 0.0032 | 0.0035 |
| 504.3 | A | 1.4364 | 0.506 | 0.0459 | 0.0459 |
| 506.1 | A | 1.5564 | 0.432 | 0.0106 | 0.0313 |
| 508.9 | A | 1.4906 | 0.530 | 0.0075 | 0.0545 |
| 511.3 | A | 1.1715 | 0.669 | -0.0378 | 0.0438 |
| 519.6 | A | 0.2067 | 0.741 | -0.0001 | 0.0061 |
| 523.6 | A | 0.2162 | 1.029 | -0.0013 | 0.0134 |
| 526.0 | A | 0.2203 | 0.403 | 0.0018 | 0.0056 |
| 527.0 | A | 0.1638 | 0.504 | 0.0036 | 0.0036 |
| 530.3 | A | 0.1500 | 1.625 | -0.0035 | 0.0114 |
| 532.3 | A | 0.5968 | 1.035 | -0.0313 | 0.0338 |
| 533.6 | A | 0.6524 | 1.198 | -0.0060 | 0.0368 |
| 534.5 | A | 0.5825 | 0.540 | 0.0056 | 0.0130 |
| 536.5 | A | 0.4460 | 0.649 | -0.0023 | 0.0097 |
| 539.1 | A | 0.8444 | 0.860 | 0.0338 | 0.0338 |
| 542.8 | A | 0.9223 | 0.423 | 0.0014 | 0.0221 |
| 543.4 | A | 0.5611 | 1.274 | 0.0107 | 0.0465 |
| 544.1 | A | 0.6701 | 1.007 | -0.0051 | 0.0288 |
| 547.2 | A | 0.7711 | 1.413 | 0.0153 | 0.0648 |
| 549.8 | A | 0.4396 | 1.879 | -0.0272 | 0.0438 |
| 550.2 | A | 1.0326 | 0.676 | -0.0130 | 0.0335 |
| 551.8 | A | 0.7032 | 1.192 | 0.0222 | 0.0509 |
| 556.6 | A | 0.2829 | 0.585 | -0.0010 | 0.0055 |
| 557.7 | A | 0.6450 | 0.556 | 0.0027 | 0.0201 |
| 560.9 | A | 0.9154 | 0.436 | -0.0064 | 0.0187 |
| 567.6 | A | 0.9817 | 0.267 | -0.0034 | 0.0126 |
| 568.3 | A | 0.8361 | 0.482 | 0.0054 | 0.0146 |
| 572.4 | A | 0.2818 | 0.849 | 0.0038 | 0.0139 |
| 574.5 | A | 0.3789 | 0.628 | -0.0133 | 0.0133 |
| 578.3 | A | 0.5960 | 2.182 | 0.0175 | 0.0681 |
| 578.9 | A | 0.4365 | 0.951 | -0.0059 | 0.0347 |
| 583.0 | A | 0.1988 | 0.469 | -0.0007 | 0.0033 |
| 586.0 | A | 0.9261 | 1.384 | -0.0094 | 0.0693 |
| 591.2 | A | 1.8106 | 0.793 | -0.0057 | 0.0994 |
| 603.6 | A | 0.3302 | 0.351 | 0.0015 | 0.0041 |
| 606.2 | A | 0.3912 | 1.135 | 0.0063 | 0.0173 |
| 638.3 | A | 0.0927 | 1.368 | 0.0001 | 0.0037 |
| 643.4 | A | 0.1185 | 4.011 | -0.0067 | 0.0185 |
| 644.7 | A | 0.0643 | 1.299 | 0.0005 | 0.0026 |
| 645.5 | A | 0.1505 | 4.962 | 0.0048 | 0.0255 |
| 646.2 | A | 0.0386 | 1.149 | -0.0001 | 0.0012 |
| 647.4 | A | 0.0549 | 3.355 | -0.0027 | 0.0066 |
| 647.9 | A | 0.1262 | 2.698 | -0.0031 | 0.0142 |
| 650.5 | A | 0.2700 | 0.854 | 0.0018 | 0.0081 |
| 651.1 | A | 0.0851 | 1.385 | 0.0012 | 0.0032 |
| 653.1 | A | 0.1317 | 2.635 | 0.0080 | 0.0126 |
| 655.8 | A | 0.1526 | 2.368 | -0.0120 | 0.0120 |
| 657.4 | A | 0.0610 | 1.422 | 0.0019 | 0.0038 |
| 658.5 | A | 0.1577 | 0.851 | 0.0000 | 0.0078 |
| 660.0 | A | 0.1231 | 1.338 | -0.0029 | 0.0041 |
| 660.7 | A | 0.1775 | 2.667 | 0.0046 | 0.0198 |
| 661.7 | A | 0.1218 | 3.968 | -0.0073 | 0.0191 |
| 663.6 | A | 0.1139 | 3.337 | 0.0015 | 0.0118 |
| 665.0 | A | 0.0626 | 2.110 | 0.0016 | 0.0053 |
| 665.3 | A | 0.1121 | 3.649 | 0.0021 | 0.0185 |
| 667.2 | A | 0.1231 | 1.202 | -0.0027 | 0.0035 |
| 668.5 | A | 0.1278 | 0.868 | 0.0002 | 0.0034 |
| 670.4 | A | 0.1953 | 1.017 | -0.0002 | 0.0084 |
| 670.6 | A | 0.0736 | 1.066 | 0.0001 | 0.0025 |
| 675.0 | A | 0.0662 | 5.195 | 0.0069 | 0.0102 |
| 679.5 | A | 0.0961 | 1.011 | 0.0010 | 0.0039 |
| 690.9 | A | 0.1016 | 1.380 | 0.0007 | 0.0069 |
| 702.1 | A | 0.1222 | 0.670 | 0.0003 | 0.0026 |
| 708.5 | A | 0.4807 | 0.989 | -0.0008 | 0.0148 |
| 711.6 | A | 0.1157 | 4.030 | -0.0014 | 0.0180 |

Together with the electrons' part, the tensor at zero strain is:

```
 0.106  -0.818   0.181
-0.073   0.386  -0.213
-0.089   0.191  -0.229
-0.081  -0.178   0.027
 0.173   0.037   0.009
-0.542   0.368  -0.051
```

So r₁₂ is 0.100 from the electrons plus -0.918 from the ions, or -0.818 pm/V. The bound on d gives an error of 0.024, an error of 0.926 Å² in each atom's Raman slopes 0.366, the tests of the frequencies 0.001 and the error of ε∞ 0.014, which is 0.367 in quadrature. A slow field also strains the crystal, which adds a part that isn't included. The light's frequency is taken as zero.

The error bars are numerical, and rounded up. They leave out the functional's own error, which is usually the larger, and all effects of temperature.
